# A search for the easiest hydrolysis for F1-1: Na9CaCu9Hg6Pd2Br36

Its self-consistent runs, the preliminary ones and those for corrections included. Energies and band edges depend on the cutoff and k-points, and different programs and functionals share no zero
| Program | Functional | Cutoff (eV) | Cell | Å³/atom | k-points | Energy (eV) | Pressure (GPa) | Largest force (eV/Å) |
| --- | --- | --- | --- | --- | --- | --- | --- | --- |
| VASP | r2scan+rvv10 (spin) | 500 | Ca1Br2 | 35.056 | 20 | −44.69833 |  | 0.0141 |
| VASP | r2scan+rvv10 | 600 | Ca1Br2 | 32.363 | 12 | −44.72710 | −0.009 | 0.0012 |
| VASP | r2scan+rvv10 | 600 | Ca1Br2 | 32.318 | 12 | −44.72714 | −0.000 | 0.0004 |
| VASP | r2scan+rvv10 | 600 | Ca1Br2 | 32.318 | 60 | −44.73030 | −0.004 | 0.0033 |
| VASP | r2scan+rvv10 (spin) | 500 | Br4Cu3 | 24.373 | 6 | −86.81515 |  | 0.0419 |
| VASP | r2scan+rvv10 | 600 | Br4Cu3 | 23.673 | 8 | −86.79821 | 0.002 | 0.0011 |
| VASP | r2scan+rvv10 (spin) | 500 | Br4Cu3 | 23.673 | 10 | −86.76819 |  | 0.0186 |
| VASP | r2scan+rvv10 | 500 | Br4Cu3 | 23.673 | 10 | −86.76499 |  | 0.0056 |
| VASP | r2scan+rvv10 (spin) | 500 | Br4Cu3 | 23.673 | 18 | −86.76785 |  | 0.0176 |
| VASP | r2scan+rvv10 (spin) | 500 | Br8Cu6 | 23.673 | 13 | −173.54582 |  | 0.0093 |
| VASP | r2scan+rvv10 | 500 | Br4Cu3 | 23.673 | 14 | −86.76822 |  | 0.0040 |
| VASP | r2scan+rvv10 (spin) | 600 | Br4Cu3 | 23.673 | 20 | −86.77556 | 0.049 | 0.0066 |
| VASP | r2scan+rvv10 (spin) | 600 | Br4Cu3 | 23.673 | 20 | −86.77556 | 0.066 | 0.0067 |
| VASP | r2scan+rvv10 (spin) | 500 | Hg2Br4 | 34.572 | 9 | −152.83681 |  | 0.0221 |
| VASP | r2scan+rvv10 | 600 | Hg2Br4 | 32.119 | 7 | −152.87808 | 0.015 | 0.0023 |
| VASP | r2scan+rvv10 | 600 | Hg2Br4 | 32.093 | 7 | −152.87812 | 0.001 | 0.0008 |
| VASP | r2scan+rvv10 | 600 | Hg2Br4 | 32.093 | 32 | −152.90248 | −0.039 | 0.0151 |
| VASP | r2scan+rvv10 (spin) | 500 | Na1Br1 | 26.321 | 10 | −19.96829 |  | 0.0000 |
| VASP | r2scan+rvv10 | 600 | Na1Br1 | 25.461 | 8 | −19.97009 | 0.025 | 0.0000 |
| VASP | r2scan+rvv10 | 600 | Na1Br1 | 25.461 | 20 | −19.97332 | 0.043 | 0.0000 |
| VASP | r2scan+rvv10 (spin) | 500 | Pd4Br8 | 29.590 | 8 | −193.35502 |  | 0.1436 |
| VASP | r2scan+rvv10 | 600 | Pd4Br8 | 26.268 | 6 | −193.61720 | −0.023 | 0.0085 |
| VASP | r2scan+rvv10 | 600 | Pd4Br8 | 25.935 | 6 | −193.64694 | 0.055 | 0.0117 |
| VASP | r2scan+rvv10 | 600 | Pd4Br8 | 25.935 | 24 | −193.62685 | 0.113 | 0.0364 |
| VASP | r2scan+rvv10 (spin) | 500 | Hg1Pd3 | 16.171 | 12 | −112.62493 |  | 0.0000 |
| VASP | r2scan+rvv10 | 600 | Hg1Pd3 | 15.916 | 21 | −112.62459 | −0.029 | 0.0000 |
| VASP | r2scan+rvv10 (spin) | 500 | Hg1Pd3 | 15.916 | 48 | −112.59358 |  | 0.0000 |
| VASP | r2scan+rvv10 | 500 | Hg1Pd3 | 15.916 | 48 | −112.59358 |  | 0.0000 |
| VASP | r2scan+rvv10 | 600 | Hg1Pd3 | 15.916 | 180 | −112.63591 | −0.100 | 0.0000 |
| VASP | r2scan+rvv10 (spin) | 500 | Ca2Br4 | 33.044 | 10 | −89.39726 |  | 0.0088 |
| VASP | r2scan+rvv10 | 600 | Ca2Br4 | 32.119 | 9 | −89.41488 | 0.013 | 0.0070 |
| VASP | r2scan+rvv10 | 600 | Ca2Br4 | 32.119 | 30 | −89.42229 | 0.006 | 0.0086 |
| VASP | r2scan+rvv10 | 600 | O1H2 | 650.000 | 1 | −15.06425 | −0.002 | 0.0013 |
| VASP | r2scan+rvv10 | 600 | O1H2 | 650.000 | 1 | −15.06426 | −0.002 | 0.0012 |
| VASP | r2scan+rvv10 | 600 | H1Br1 | 975.000 | 1 | −16.70240 | −0.000 | 0.0005 |
| VASP | r2scan+rvv10 (spin) | 500 | Br2Ca2H2O2 | 17.301 | 10 | −85.52359 |  | 0.1654 |
| VASP | r2scan+rvv10 | 600 | Br2Ca2H2O2 | 16.998 | 8 | −85.54711 | 0.038 | 0.0140 |
| VASP | r2scan+rvv10 | 600 | Br2Ca2H2O2 | 16.998 | 20 | −85.55383 | −0.060 | 0.0148 |
| VASP | r2scan+rvv10 (spin) | 500 | Pd6Br12 | 29.784 | 6 | −290.00830 |  | 0.1121 |
| VASP | r2scan+rvv10 | 600 | Pd6Br12 | 26.311 | 4 | −290.37679 | −0.017 | 0.0077 |
| VASP | r2scan+rvv10 | 600 | Pd6Br12 | 26.311 | 12 | −290.35720 | 0.070 | 0.0148 |
| VASP | r2scan+rvv10 (spin) | 500 | Hg3Pd5 | 16.907 | 14 | −253.15297 |  | 0.0484 |
| VASP | r2scan+rvv10 | 600 | Hg3Pd5 | 16.620 | 16 | −253.24622 | 0.018 | 0.0045 |
| VASP | r2scan+rvv10 (spin) | 500 | Hg3Pd5 | 16.620 | 39 | −253.19622 |  | 0.0222 |
| VASP | r2scan+rvv10 | 500 | Hg3Pd5 | 16.620 | 39 | −253.19622 |  | 0.0191 |
| VASP | r2scan+rvv10 | 600 | Hg3Pd5 | 16.620 | 64 | −253.26907 | −0.194 | 0.0175 |
| VASP | r2scan+rvv10 (spin) | 500 | Cu1Br2 | 26.132 | 21 | −37.89992 |  | 0.0207 |
| VASP | r2scan+rvv10 (spin) | 600 | Cu1Br2 | 25.217 | 21 | −37.93072 | −0.018 | 0.0063 |
| VASP | r2scan+rvv10 (spin) | 600 | Cu1Br2 | 25.122 | 21 | −37.93105 | 0.013 | 0.0013 |
| VASP | r2scan+rvv10 (spin) | 600 | Cu1Br2 | 25.122 | 117 | −37.93084 | 0.036 | 0.0017 |
| VASP | r2scan+rvv10 | 500 | Cu1Br2 | 25.122 | 36 | −37.80992 |  | 0.0084 |
| VASP | r2scan+rvv10 (spin) | 500 | Cu1Br2 | 25.122 | 36 | −37.93491 |  | 0.0014 |
| VASP | r2scan+rvv10 (spin) | 500 | Cu2Br4 | 25.122 | 34 | −75.84621 |  | 0.0132 |
| VASP | r2scan+rvv10 (spin) | 500 | Cu1Br2 | 25.122 | 41 | −37.93497 |  | 0.0012 |
| VASP | r2scan+rvv10 (spin) | 500 | Cu2Br4 | 25.122 | 21 | −75.87163 |  | 0.0099 |
| VASP | r2scan+rvv10 (spin) | 500 | Cu2Br4 | 25.122 | 28 | −75.88803 |  | 0.0115 |
| VASP | r2scan+rvv10 (spin) | 500 | Cu1Br2 | 25.122 | 50 | −37.93508 |  | 0.0010 |
| VASP | r2scan+rvv10 (spin) | 500 | Cu2Br4 | 25.122 | 37 | −75.85666 |  | 0.0209 |
| VASP | r2scan+rvv10 (spin) | 500 | Cu1Br2 | 25.122 | 46 | −37.93512 |  | 0.0007 |
| VASP | r2scan+rvv10 (spin) | 600 | Cu2Br4 | 25.122 | 50 | −75.88121 | −0.038 | 0.0110 |
| VASP | r2scan+rvv10 (spin) | 500 | Cu1Br2 | 26.132 | 57 | −37.90015 |  | 0.0210 |
| VASP | r2scan+rvv10 (spin) | 500 | Cu2Br4 | 26.132 | 34 | −75.85753 |  | 0.0291 |
| VASP | r2scan+rvv10 (spin) | 500 | Cu1Br2 | 26.132 | 60 | −37.90014 |  | 0.0207 |
| VASP | r2scan+rvv10 (spin) | 600 | Cu2Br4 | 24.938 | 13 | −75.88659 | −0.019 | 0.0042 |
| VASP | r2scan+rvv10 (spin) | 600 | Cu2Br4 | 24.890 | 17 | −75.88864 | 0.009 | 0.0015 |
| VASP | r2scan+rvv10 (spin) | 600 | Cu2Br4 | 24.890 | 43 | −75.88855 | 0.021 | 0.0007 |
| VASP | r2scan+rvv10 (spin) | 500 | Br3Cu2 | 25.634 | 15 | −62.24833 |  | 0.0645 |
| VASP | r2scan+rvv10 | 600 | Br3Cu2 | 24.327 | 19 | −62.25637 | 0.004 | 0.0127 |
| VASP | r2scan+rvv10 (spin) | 500 | Br3Cu2 | 24.327 | 26 | −62.25817 |  | 0.0196 |
| VASP | r2scan+rvv10 | 500 | Br3Cu2 | 24.327 | 26 | −62.24732 |  | 0.0163 |
| VASP | r2scan+rvv10 (spin) | 500 | Br3Cu2 | 24.327 | 26 | −62.24732 |  | 0.0152 |
| VASP | r2scan+rvv10 (spin) | 500 | Br6Cu4 | 24.327 | 24 | −124.51772 |  | 0.0254 |
| VASP | r2scan+rvv10 | 500 | Br3Cu2 | 24.327 | 30 | −62.25774 |  | 0.0250 |
| VASP | r2scan+rvv10 (spin) | 600 | Br3Cu2 | 24.327 | 77 | −62.25594 | 0.063 | 0.0241 |
| VASP | r2scan+rvv10 (spin) | 500 | Cu1Pd1 | 13.234 | 19 | −31.80326 |  | 0.0000 |
| VASP | r2scan+rvv10 | 600 | Cu1Pd1 | 13.066 | 40 | −31.85589 | 0.115 | 0.0000 |
| VASP | r2scan+rvv10 (spin) | 500 | Cu1Pd1 | 13.066 | 70 | −31.84622 |  | 0.0000 |
| VASP | r2scan+rvv10 | 500 | Cu1Pd1 | 13.066 | 70 | −31.84622 |  | 0.0000 |
| VASP | r2scan+rvv10 | 600 | Cu1Pd1 | 13.066 | 168 | −31.85697 | 0.008 | 0.0000 |
| VASP | r2scan+rvv10 (spin) | 500 | Ca1H2O2 | 11.031 | 17 | −40.26302 |  | 0.1283 |
| VASP | r2scan+rvv10 | 600 | Ca1H2O2 | 10.459 | 14 | −40.29816 | −0.026 | 0.0083 |
| VASP | r2scan+rvv10 | 600 | Ca1H2O2 | 10.459 | 60 | −40.29771 | −0.126 | 0.0090 |
| VASP | r2scan+rvv10 (spin) | 500 | Ca1Na2Br4 | 30.550 | 11 | −84.62855 |  | 0.0292 |
| VASP | r2scan+rvv10 | 600 | Ca1Na2Br4 | 29.218 | 8 | −84.64713 | 0.040 | 0.0013 |
| VASP | r2scan+rvv10 | 600 | Ca1Na2Br4 | 29.218 | 24 | −84.65698 | 0.032 | 0.0034 |
